# Phonons of BaVN2 in DFT: Ba5VSe4N2

Calculated with VASP (r²SCAN+rVV10) and phonopy.

## The displacements

| Run | Atom | Displacement (Å) | Energy above the undisplaced cell (meV) | Restoring force over displacement (eV/Å²) | Electronic steps |
| --- | --- | --- | --- | --- | --- |
| 1 | Ba 1 | 0.0057 −0.0117 0.0152 | 1.21 | 5.764 | 16 |
| 2 | Ba 1 | 0.0057 −0.0117 −0.0152 | 1.26 | 5.719 | 16 |
| 3 | Ba 1 | 0.0200 0.0000 0.0000 | 0.96 | 5.028 | 16 |
| 4 | V 17 | 0.0057 −0.0117 0.0152 | 5.45 | 30.413 | 16 |
| 5 | V 17 | 0.0057 −0.0117 −0.0152 | 6.30 | 29.686 | 16 |
| 6 | V 17 | 0.0200 0.0000 0.0000 | 6.09 | 30.673 | 16 |
| 7 | N 33 | 0.0057 −0.0117 0.0152 | 3.72 | 19.756 | 16 |
| 8 | N 33 | 0.0057 −0.0117 −0.0152 | 2.05 | 10.463 | 16 |
| 9 | N 33 | 0.0200 0.0000 0.0000 | 0.95 | 5.028 | 16 |
| 10 | N 49 | 0.0057 −0.0117 0.0152 | 1.11 | 6.921 | 16 |
| 11 | N 49 | 0.0057 −0.0117 −0.0152 | 2.73 | 14.799 | 16 |
| 12 | N 49 | 0.0200 0.0000 0.0000 | 4.70 | 23.819 | 16 |
| 13 | Ba 1 | −0.0057 0.0117 −0.0152 | 0.97 | 5.679 | 16 |
| 14 | Ba 1 | −0.0057 0.0117 0.0152 | 0.91 | 5.681 | 16 |
| 15 | Ba 1 | −0.0200 0.0000 0.0000 | 0.94 | 5.026 | 16 |
| 16 | V 17 | −0.0057 0.0117 −0.0152 | 6.55 | 30.157 | 16 |
| 17 | V 17 | −0.0057 0.0117 0.0152 | 5.18 | 28.326 | 16 |
| 18 | V 17 | −0.0200 0.0000 0.0000 | 6.09 | 30.752 | 16 |
| 19 | N 33 | −0.0057 0.0117 −0.0152 | 3.89 | 18.858 | 16 |
| 20 | N 33 | −0.0057 0.0117 0.0152 | 2.03 | 10.452 | 16 |
| 21 | N 33 | −0.0200 0.0000 0.0000 | 0.95 | 4.993 | 16 |
| 22 | N 49 | −0.0057 0.0117 −0.0152 | 1.51 | 6.721 | 16 |
| 23 | N 49 | −0.0057 0.0117 0.0152 | 3.24 | 15.642 | 16 |
| 24 | N 49 | −0.0200 0.0000 0.0000 | 4.72 | 23.856 | 16 |

## The run that the report quotes

```
DAV:  10    -0.106413820863E+04   -0.10996E-03   -0.10559E-03  9768   0.185E-01    0.370E-02
DAV:  11    -0.106413824877E+04   -0.40140E-04   -0.47192E-04  8176   0.107E-01    0.211E-02
DAV:  12    -0.106413827338E+04   -0.24610E-04   -0.24514E-04  7584   0.571E-02    0.977E-03
DAV:  13    -0.106413828318E+04   -0.98013E-05   -0.11551E-04  6488   0.473E-02    0.573E-03
DAV:  14    -0.106413828706E+04   -0.38803E-05   -0.54965E-05  4320   0.254E-02    0.308E-03
DAV:  15    -0.106413828771E+04   -0.64754E-06   -0.29296E-05  4224   0.209E-02    0.188E-03
DAV:  16    -0.106413828858E+04   -0.86964E-06   -0.15879E-05  4224   0.168E-02
   1 F= -.10641383E+04 E0= -.10641383E+04  d E =-.872413E-16
```

```
  FREE ENERGIE OF THE ION-ELECTRON SYSTEM (eV)
  ---------------------------------------------------
  free  energy   TOTEN  =     -1064.13828858 eV

  energy  without entropy=    -1064.13828858  energy(sigma->0) =    -1064.13828858
 POSITION                                       TOTAL-FORCE (eV/Angst)
 -----------------------------------------------------------------------------------
     11.52463     -4.66804      3.16952        -0.003288     -0.007545      0.004320
      5.76232     -4.66804      3.16952         0.001654     -0.005932      0.005421
     11.52463     -4.66804     -4.52657         0.002111     -0.004200      0.008710
      5.76232     -4.66804     -4.52657         0.002524     -0.008493      0.001703
     11.52463     -7.11426     -3.16952         0.004526      0.009743     -0.014806
      5.76232     -7.11426     -3.16952         0.004579      0.003957      0.004844
     11.52463     -7.11426      4.52657         0.000508      0.007505     -0.002120
      5.76232     -7.11426      4.52657        -0.000166      0.005431     -0.008532
     14.40579     -7.11426     -0.67852        -0.001486      0.005821      0.004788
      8.64348     -7.11426     -0.67852         0.001009      0.006807      0.005406
     11.52463     -1.22311     -0.67852        -0.059061      0.006045      0.004654
      5.76232     -1.22311     -0.67852         0.002408      0.006824      0.005146
      8.64348     -4.66804      0.67852         0.000982     -0.003448     -0.003920
      2.88116     -4.66804      0.67852         0.000110     -0.009317     -0.006015
     11.52463    -10.55919      0.67852        -0.000658     -0.005917     -0.005171
      5.76232    -10.55919      0.67852        -0.052578     -0.005961     -0.005814
     12.96521     -7.27170     -5.77206        -0.200931     -0.141545      0.077682
      7.20289     -7.27170     -5.77206         0.019681     -0.018461     -0.004278
     12.96521     -7.27170      1.92402        -0.000711     -0.018250      0.001522
      7.20289     -7.27170      1.92402         0.001843     -0.017948      0.000179
     12.96522     -4.51060      5.77206         0.001982      0.015230     -0.001457
      7.20290     -4.51060      5.77206         0.000977      0.018802      0.001195
     12.96522     -4.51060     -1.92402        -0.004615      0.017230     -0.000683
      7.20290     -4.51060     -1.92402         0.000934      0.018402      0.000784
     10.08406     -4.51060      5.77206        -0.000142      0.017221     -0.002573
      4.32174     -4.51060      5.77206         0.004252      0.019389      0.001280
     10.08406     -4.51060     -1.92402        -0.000399      0.016741     -0.000931
      4.32174     -4.51060     -1.92402        -0.002297      0.018242     -0.000362
     10.08405     -7.27170     -5.77206         0.020136     -0.016830      0.004333
      4.32174     -7.27170     -5.77206        -0.183509      0.094770     -0.065087
     10.08405     -7.27170      1.92402         0.001788     -0.017424     -0.000501
      4.32174     -7.27170      1.92402         0.000195     -0.016592     -0.000023
     14.38579     -6.53970     -6.60284         0.615008      0.007617      0.020823
      8.64348     -6.53970     -6.60284        -0.013192     -0.003620      0.034036
     14.40579     -6.53970      1.09324         0.001994     -0.003466      0.033869
      8.64348     -6.53970      1.09324        -0.001140     -0.003627      0.034420
      8.64348     -5.24259      6.60284        -0.000101      0.003614     -0.034161
      2.88116     -5.24259      6.60284        -0.009514      0.002610     -0.031659
      8.64348     -5.24259     -1.09324        -0.000262      0.004100     -0.034356
      2.88116     -5.24259     -1.09324         0.003045      0.003336     -0.033927
     11.52463     -5.24259      4.94128        -0.002155      0.003135      0.033411
      5.76232     -5.24259      4.94128        -0.003942      0.004010      0.034786
     11.52463     -5.24259     -2.75480        -0.002366      0.005093      0.029079
      5.76232     -5.24259     -2.75480        -0.003466      0.001883      0.038726
     11.52463     -6.53970     -4.94128        -0.056053      0.016819     -0.000448
      5.76232     -6.53970     -4.94128        -0.056003     -0.023354     -0.066266
     11.52463     -6.53970      2.75480        -0.000817     -0.002484     -0.034266
      5.76232     -6.53970      2.75480        -0.000462     -0.004365     -0.033285
     11.52463     -3.89622      0.54092         0.009001      0.012432      0.001181
      5.76231     -3.89622      0.54092        -0.002432      0.011494      0.000815
     14.40579     -9.78737      0.54092        -0.005904      0.021925     -0.002370
      8.64347     -9.78737      0.54092        -0.006933      0.002079      0.004696
     11.52464     -7.88607     -0.54092         0.001002     -0.012671      0.001166
      5.76232     -7.88607     -0.54092         0.000556     -0.011371     -0.003358
      8.64348     -1.99493     -0.54092        -0.018045     -0.024167     -0.021393
      2.88116     -1.99493     -0.54092        -0.016993     -0.000463      0.018659
     14.40580     -7.88607     -3.30712         0.015715     -0.011574      0.001395
      8.64348     -7.88607     -3.30712        -0.004259     -0.012437      0.001301
     14.40580     -7.88607      4.38896         0.002660     -0.011337      0.001337
      8.64348     -7.88607      4.38896        -0.000598     -0.013195      0.001156
      8.64347     -3.89622      3.30712        -0.004445      0.005648      0.001859
      2.88116     -3.89622      3.30712        -0.003549      0.017904     -0.004369
      8.64347     -3.89622     -4.38896        -0.002477      0.011917     -0.001354
      2.88116     -3.89622     -4.38896         0.003776      0.012221     -0.001194
 -----------------------------------------------------------------------------------
    total drift:                                0.001208      0.001144      0.000338
```

## Frequencies at the wave vectors that the supercell holds, in THz

(0.000, 0.500, 0.500): 1.87 1.87 2.51 2.51 2.60 2.60 2.79 2.79 3.01 3.01 3.42 3.42 3.79 3.79 4.08 4.08 4.85 4.85 6.03 6.03 7.51 7.51 8.42 8.42 8.46 8.46 8.83 8.83 11.38 11.38 12.22 12.22 12.93 12.93 15.95 15.95 16.36 16.36 16.72 16.72 20.69 20.69 21.69 21.69 22.70 22.70 25.44 25.44

(0.500, 0.500, 0.500): 2.07 2.07 2.36 2.36 2.51 2.51 2.78 2.78 3.15 3.15 3.66 3.66 4.12 4.12 4.54 4.54 5.67 5.67 6.21 6.21 7.05 7.05 8.70 8.70 9.19 9.19 10.55 10.55 10.62 10.62 10.84 10.84 12.75 12.75 16.06 16.06 16.07 16.07 16.98 16.98 20.48 20.48 22.10 22.10 23.99 23.99 24.27 24.27

(0.500, 0.000, 0.000): 2.12 2.12 2.23 2.23 2.47 2.47 2.51 2.51 3.24 3.24 3.58 3.58 3.86 3.86 4.33 4.33 5.70 5.70 6.88 6.88 7.64 7.64 7.95 7.95 8.66 8.66 10.23 10.23 10.38 10.38 11.75 11.75 12.83 12.83 15.86 15.86 16.30 16.30 17.09 17.09 20.39 20.39 22.20 22.20 23.93 23.93 24.38 24.38

Further known sources of error: the phonons' missing dipole–dipole term.
